# Thermal expansion and heat capacity: Cs16ScGaFeCoH28, polymorph S29

The nominal charges in Cs16ScGaFeCoH28 are Cs +1, Sc +3, Ga +3, Fe +3, Co +3 and H -1.

Thermal expansion and heat capacity of polymorph S29, from harmonic phonons in the learned potential
| At 300 K | Value | Error bar | The bar covers |
| --- | --- | --- | --- |
| Volume expansion, first order (10⁻⁶/K) | 88.2 | ±21.1 | supercell, mesh and strain; the two theories |
| Volume expansion, quasi-harmonic over volume (10⁻⁶/K) | 109.1 | ±21.7 | the two theories; the fit's range |
| Grüneisen parameter, αBV/Cv | 0.89 | ±0.21 | supercell, mesh and strain; the two theories |
| Cp (J/(K mol of atoms)) | 16.56 | ±0.18 | supercell, mesh and strain; the expansion's bar |
| Vibrational entropy (J/(K mol of atoms)) | 27.40 | ±0.05 | supercell, mesh and strain |
| Static bulk modulus (GPa) | 11.6 | ±0.1 | supercell, mesh and strain |
| Bulk modulus, quasi-harmonic over volume (GPa) | 9.7 | ±0.4 | the fit's range |
| Cp (J/(g K)) | 0.333 | ±0.004 | supercell, mesh and strain; the expansion's bar |
| Debye temperature of the hot limit, from the mean square frequency (K) | 1354 | not calculated | nothing |

Linear expansion of S29 at 300 K, to first order (10⁻⁶/K)
| Run | Along a | Along b | Along c | Least principal value | Middle | Greatest |
| --- | --- | --- | --- | --- | --- | --- |
| Main | 20.6 | 41.1 | 20.8 | −9.7 | 37.3 | 60.6 |
| Repeated with other settings | 16.2 | 37.8 | 37.4 | −4.2 | 43.6 | 52.0 |

Against temperature
| T (K) | Volume expansion, first order (10⁻⁶/K) | Volume expansion, quasi-harmonic over volume (10⁻⁶/K) | Cp, first order (J/(g K)) | Bulk modulus, quasi-harmonic over volume (GPa) |
| --- | --- | --- | --- | --- |
| 100 | 60.3 | 73.0 | 0.205 | 10.6 |
| 200 | 77.0 | 93.4 | 0.273 | 10.2 |
| 300 | 88.2 | 109.1 | 0.333 | 9.7 |
| 400 | 95.4 | 121.3 | 0.380 | 9.3 |

Sources of the error bar on the first-order volume expansion of S29, added in quadrature
| Source | Arithmetic | Change (10⁻⁶/K) |
| --- | --- | --- |
| supercell, mesh and strain | 91.35 − 88.20 | 3.15 |
| the two theories | 109.10 − 88.20 | 20.90 |

Limits and warnings
No bar covers anharmonicity beyond the quasi-harmonic level or the functional's error.
The potential has no spins, so magnetic order, its heat capacity and its coupling to the lattice are left out.
In S29 49% of the rms force at 300 K isn't harmonic, so its values at that temperature and above are rough.
For Ga in S29 46% of the rms force isn't harmonic at 100 K, so that element's motion is rough from there.
No separate long-range electric term is added to the phonons, so the splitting of longitudinal from transverse optical modes is missing at Γ and rough near it.
Values above room temperature assume that the phase survives.

Wall time and hardware
The relaxation and the phonons at rest, under strain and at each volume, with their tests, in the learned potential, for S29 (48 atoms in the cell): 19 s on one H100 and 20 CPU cores, both shared with up to five other calculations.
